# Local structure and the atoms' vibrations: V2Fe5Te2S8, polymorph S605

The nominal charges in V2Fe5Te2S8 are V +5, Fe +2, Te -2 and S -2.

Local structure and the atoms' vibrations of polymorph S605: near contacts, from the learned potential's harmonic phonons
| Pair | Contacts in the primitive cell | Mean length (Å) | Static variance (Å²) | Thermal σ² at 20 K (Å²) | At 300 K | Range of lengths (Å) | Range of σ² at 300 K |
| --- | --- | --- | --- | --- | --- | --- | --- |
| V–S | 24 | 2.453 | 0.0052 | 0.0034 | 0.0075 | 2.370 to 2.564 | 0.0055 to 0.0101 |
| Fe–S | 60 | 2.489 | 0.0001 | 0.0039 | 0.0097 | 2.469 to 2.510 | 0.0088 to 0.0111 |
| Te–S from 3.27 Å | 4 | 3.284 | 0.0002 | 0.0045 | 0.0210 | 3.271 to 3.297 | 0.0206 to 0.0214 |
| Te–S from 3.66 Å | 8 | 3.677 | 0.0002 | 0.0055 | 0.0346 | 3.661 to 3.693 | 0.0344 to 0.0349 |
| V–Fe | 4 | 2.968 | 0.0000 | 0.0046 | 0.0162 | 2.962 to 2.976 | 0.0149 to 0.0176 |
| Fe–Fe from 2.90 Å | 6 | 2.905 | 0.0000 | 0.0042 | 0.0137 | 2.898 to 2.911 | 0.0131 to 0.0149 |
| Fe–Fe from 3.48 Å | 36 | 3.507 | 0.0008 | 0.0051 | 0.0200 | 3.476 to 3.573 | 0.0178 to 0.0211 |
| Te–Te from 2.73 Å | 2 | 2.728 | 0.0000 | 0.0015 | 0.0042 | 2.726 to 2.729 | 0.0041 to 0.0043 |
| Te–Te from 2.98 Å | 4 | 3.048 | 0.0039 | 0.0030 | 0.0174 | 2.985 to 3.111 | 0.0165 to 0.0182 |
| Te–Te from 3.48 Å | 4 | 3.476 | 0.0000 | 0.0068 | 0.0656 | 3.476 to 3.476 | 0.0621 to 0.0703 |

The atoms' vibrations in S605, where β is the reduced partition function ratio for a nominal isotope one unit heavier than the element's mean mass
| Element | Kinetic energy at 300 K (meV) | Mean force constant (N/m) | 1000 ln β per mass unit at 300 K | At 600 K |
| --- | --- | --- | --- | --- |
| S | 43.51 | 124 | 5.54 | 1.42 |
| V | 41.43 | 110 | 1.98 | 0.50 |
| Fe | 40.31 | 69 | 1.04 | 0.26 |
| Te | 39.48 | 72 | 0.21 | 0.05 |

Limits and warnings
The motion is harmonic, so the peaks are symmetric. These values have no error bar of their own.
With the force constants interpolated between the supercell's own wave vectors, S605 has imaginary modes down to 1.54i THz, which are left out of any sum that meets them. At q = (5/22, −3/11, −3/11) in the conventional cell's reciprocal axes, interpolation gives 1.54i THz, and a supercell that holds that wave vector gives 1.92i THz. So the structure may distort when cold, and values that hang on the lowest modes are unsure.
The potential has no spins, so magnetic order, its heat capacity and its coupling to the lattice are left out.
In S605 44% of the rms force at 600 K isn't harmonic, so its values at that temperature and above are rough.
For Te in S605 42% of the rms force isn't harmonic at 300 K, so that element's motion is rough from there.
No separate long-range electric term is added to the phonons, so the splitting of longitudinal from transverse optical modes is missing at Γ and rough near it.
A shell ends at the widest gap in its distances that begins within 1.35 times the shortest. For loose contacts a small change of structure can move that end far, so their counts and means can't be compared between polymorphs. The Te–S contacts stop at 3.693 Å, and the next is at 4.773 Å.

Wall time and hardware
The phonons, the pair distributions and the neutron spectra together, in the learned potential, for S605 (34 atoms in the cell): 33 s on one H100 and 20 CPU cores, both shared with up to five other calculations.
